# A search for the voltage window for F1-1: NaInAgHgO2

Its self-consistent runs, the preliminary ones and those for corrections included. Energies and band edges depend on the cutoff and k-points, and different programs and functionals share no zero
| Program | Functional | Cutoff (eV) | Cell | Å³/atom | k-points | Energy (eV) | Pressure (GPa) | Largest force (eV/Å) |
| --- | --- | --- | --- | --- | --- | --- | --- | --- |
| VASP | r2scan+rvv10 (spin) | 500 | Ag6Hg2 | 18.303 | 9 | −209.60367 |  | 0.0257 |
| VASP | r2scan+rvv10 | 600 | Ag6Hg2 | 17.900 | 12 | −210.14718 | 0.044 | 0.0015 |
| VASP | r2scan+rvv10 (spin) | 500 | Ag6Hg2 | 17.900 | 24 | −209.84888 |  | 0.0393 |
| VASP | r2scan+rvv10 | 500 | Ag6Hg2 | 17.900 | 24 | −209.84888 |  | 0.0334 |
| VASP | r2scan+rvv10 | 600 | Ag6Hg2 | 17.900 | 40 | −209.99710 | 0.100 | 0.0469 |
| VASP | r2scan+rvv10 (spin) | 500 | Na1In1O2 | 12.319 | 16 | −44.80788 |  | 0.0044 |
| VASP | r2scan+rvv10 | 600 | Na1In1O2 | 12.191 | 10 | −44.80695 | 0.008 | 0.0066 |
| VASP | r2scan+rvv10 | 600 | Na1In1O2 | 12.191 | 58 | −44.80819 | 0.013 | 0.0074 |
| VASP | r2scan+rvv10 (spin) | 500 | Na1Hg5 | 25.697 | 13 | −247.74716 |  | 0.1355 |
| VASP | r2scan+rvv10 | 600 | Na1Hg5 | 24.085 | 17 | −247.62305 | 0.017 | 0.0040 |
| VASP | r2scan+rvv10 (spin) | 500 | Na1Hg5 | 24.085 | 55 | −247.59326 |  | 0.1284 |
| VASP | r2scan+rvv10 | 500 | Na1Hg5 | 24.085 | 55 | −247.59326 |  | 0.1299 |
| VASP | r2scan+rvv10 | 600 | Na1Hg5 | 24.085 | 93 | −247.61632 | 0.027 | 0.0920 |
| VASP | r2scan+rvv10 | 600 | Na1Hg5 | 23.908 | 93 | −247.65112 | −0.052 | 0.0083 |
| VASP | r2scan+rvv10 (spin) | 500 | Na2Hg6 | 24.513 | 9 | −300.58284 |  | 0.1014 |
| VASP | r2scan+rvv10 | 600 | Na2Hg6 | 23.317 | 12 | −300.44864 | 0.069 | 0.0190 |
| VASP | r2scan+rvv10 (spin) | 500 | Na2Hg6 | 23.317 | 20 | −300.35881 |  | 0.0416 |
| VASP | r2scan+rvv10 | 500 | Na2Hg6 | 23.317 | 20 | −300.35881 |  | 0.0425 |
| VASP | r2scan+rvv10 | 600 | Na2Hg6 | 23.317 | 40 | −300.43503 | 0.073 | 0.0446 |
| VASP | r2scan+rvv10 | 600 | Na2Hg6 | 23.305 | 40 | −300.48978 | −0.009 | 0.0006 |
| VASP | r2scan+rvv10 (spin) | 500 | Ag8Hg1 | 17.832 | 9 | −198.20646 |  | 0.0385 |
| VASP | r2scan+rvv10 | 600 | Ag8Hg1 | 17.386 | 11 | −198.83191 | 0.036 | 0.0005 |
| VASP | r2scan+rvv10 (spin) | 500 | Ag8Hg1 | 17.386 | 26 | −198.59508 |  | 0.0530 |
| VASP | r2scan+rvv10 | 500 | Ag8Hg1 | 17.386 | 26 | −198.59508 |  | 0.0502 |
| VASP | r2scan+rvv10 | 600 | Ag8Hg1 | 17.386 | 42 | −198.79033 | 0.058 | 0.0717 |
| VASP | r2scan+rvv10 (spin) | 500 | Na3Hg8 | 25.043 | 5 | −401.51271 |  | 0.0896 |
| VASP | r2scan+rvv10 | 600 | Na3Hg8 | 23.278 | 8 | −401.77420 | −0.024 | 0.0102 |
| VASP | r2scan+rvv10 (spin) | 500 | Na3Hg8 | 23.278 | 14 | −401.62464 |  | 0.1242 |
| VASP | r2scan+rvv10 | 500 | Na3Hg8 | 23.278 | 14 | −401.62464 |  | 0.1246 |
| VASP | r2scan+rvv10 | 600 | Na3Hg8 | 23.278 | 32 | −401.73041 | 0.324 | 0.0608 |
| VASP | r2scan+rvv10 (spin) | 500 | Hg4O4 | 16.745 | 16 | −221.33204 |  | 0.0650 |
| VASP | r2scan+rvv10 | 600 | Hg4O4 | 16.084 | 10 | −221.40338 | 0.040 | 0.0021 |
| VASP | r2scan+rvv10 | 600 | Hg4O4 | 16.084 | 36 | −221.39152 | 0.082 | 0.0040 |
| VASP | r2scan+rvv10 (spin) | 500 | In16O24 | 13.093 | 4 | −570.43758 |  | 0.0326 |
| VASP | r2scan+rvv10 | 600 | In16O24 | 13.003 | 3 | −570.41631 | 0.024 | 0.0049 |
| VASP | r2scan+rvv10 | 600 | In16O24 | 13.003 | 8 | −570.43170 | 0.063 | 0.0039 |
| VASP | r2scan+rvv10 (spin) | 500 | Ag8Hg3 | 18.449 | 12 | −296.10036 |  | 0.0938 |
| VASP | r2scan+rvv10 | 600 | Ag8Hg3 | 17.993 | 18 | −296.23884 | −0.061 | 0.0086 |
| VASP | r2scan+rvv10 (spin) | 500 | Ag8Hg3 | 17.993 | 41 | −295.89246 |  | 0.0795 |
| VASP | r2scan+rvv10 | 500 | Ag8Hg3 | 17.993 | 41 | −295.89245 |  | 0.0801 |
| VASP | r2scan+rvv10 | 600 | Ag8Hg3 | 17.993 | 69 | −296.16126 | 0.293 | 0.0738 |
| VASP | r2scan+rvv10 | 600 | Ag8Hg3 | 18.036 | 69 | −296.21781 | 0.015 | 0.0022 |
| VASP | r2scan+rvv10 (spin) | 500 | Ag4Hg1 | 18.189 | 11 | −123.69306 |  | 0.0920 |
| VASP | r2scan+rvv10 | 600 | Ag4Hg1 | 17.770 | 18 | −123.72360 | 0.009 | 0.0055 |
| VASP | r2scan+rvv10 (spin) | 500 | Ag4Hg1 | 17.770 | 42 | −123.62653 |  | 0.0154 |
| VASP | r2scan+rvv10 | 500 | Ag4Hg1 | 17.770 | 42 | −123.62653 |  | 0.0163 |
| VASP | r2scan+rvv10 | 600 | Ag4Hg1 | 17.770 | 75 | −123.74659 | −0.081 | 0.0126 |
